# A comparison of methods: K2Na2Ca10Ag3HgCl28 (part 2 of 2)

The nominal charges in K2Na2Ca10Ag3HgCl28 are K +1, Na +1, Ca +2, Ag +1, Hg +1 and Cl -1.

VASP's OUTCAR for polymorph F3, relaxed in r2SCAN+rVV10
  FREE ENERGIE OF THE ION-ELECTRON SYSTEM (eV)
  ---------------------------------------------------
  free  energy   TOTEN  =      -510.30355143 eV
  energy  without entropy=     -510.29958088  energy(sigma->0) =     -510.30156615
  in kB      -1.75849    -1.90912    -1.84273    -0.03228    -0.04466    -0.03662
  external pressure =       -1.84 kB  Pullay stress =        0.00 kB
 VOLUME and BASIS-vectors are now :
 -----------------------------------------------------------------------------
  energy-cutoff  :      600.00
  volume of cell :     1209.48
      direct lattice vectors                 reciprocal lattice vectors
     6.780527636  0.000000000  0.000000000     0.147481148  0.000080414  0.001186080
    -0.004012727  7.359439851 -0.000000000    -0.000000000  0.135879907  0.001903728
    -0.194740187 -0.339578675 24.237663876    -0.000000000  0.000000000  0.041258102
  length of vectors
     6.780527636  7.359440945 24.240824812     0.147485939  0.135893242  0.041258102

VASP's OUTCAR for polymorph F1-6, relaxed in r2SCAN+D3(BJ)
  FREE ENERGIE OF THE ION-ELECTRON SYSTEM (eV)
  ---------------------------------------------------
  free  energy   TOTEN  =      -527.89478912 eV
  energy  without entropy=     -527.89478912  energy(sigma->0) =     -527.89478912
 Edisp (eV)   -5.08655
  in kB      -0.66633    -0.69762    -1.00923    -0.06812     0.09512     0.05627
  external pressure =       -0.79 kB  Pullay stress =        0.00 kB
 VOLUME and BASIS-vectors are now :
 -----------------------------------------------------------------------------
  energy-cutoff  :      600.00
  volume of cell :     1198.70
      direct lattice vectors                 reciprocal lattice vectors
     8.767147400  0.009096977  0.001780443     0.114037093  0.020723758  0.017676861
    -2.134681849 11.747878463 -0.001543069    -0.000093719  0.085108221  0.026632621
    -1.141783822 -3.642566378 11.636306506    -0.000017461  0.000008115  0.085938749
  length of vectors
     8.767152301 11.940247793 12.246452108     0.117245060  0.089177994  0.085938751

VASP's OUTCAR for polymorph F1-6, relaxed in r2SCAN+D4
  FREE ENERGIE OF THE ION-ELECTRON SYSTEM (eV)
  ---------------------------------------------------
  free  energy   TOTEN  =      -526.31200283 eV
  energy  without entropy=     -526.31200283  energy(sigma->0) =     -526.31200283
  Edisp (eV):   -3.46148
  in kB      -0.74927    -0.76686    -1.07957    -0.06844     0.10029     0.06173
  external pressure =       -0.87 kB  Pullay stress =        0.00 kB
 VOLUME and BASIS-vectors are now :
 -----------------------------------------------------------------------------
  energy-cutoff  :      600.00
  volume of cell :     1211.25
      direct lattice vectors                 reciprocal lattice vectors
     8.793678000  0.020194743  0.002443815     0.113666098  0.020495859  0.017604936
    -2.126323322 11.792065247  0.000134810    -0.000202038  0.084766053  0.026528667
    -1.148957658 -3.656718807 11.675425861    -0.000023789 -0.000005269  0.085645989
  length of vectors
     8.793701528 11.982239093 12.288501339     0.116833197  0.088820576  0.085645993

VASP's OUTCAR for polymorph F1-6, relaxed in r2SCAN+rVV10
  FREE ENERGIE OF THE ION-ELECTRON SYSTEM (eV)
  ---------------------------------------------------
  free  energy   TOTEN  =      -510.44960317 eV
  energy  without entropy=     -510.44960317  energy(sigma->0) =     -510.44960317
  in kB      -0.67467    -0.72638    -0.93090     0.09520     0.04292     0.07540
  external pressure =       -0.78 kB  Pullay stress =        0.00 kB
 VOLUME and BASIS-vectors are now :
 -----------------------------------------------------------------------------
  energy-cutoff  :      600.00
  volume of cell :     1195.80
      direct lattice vectors                 reciprocal lattice vectors
     8.767318905 -0.020937276  0.000473712     0.114108190  0.020598944  0.017719215
    -2.118875251 11.740862410 -0.003857418     0.000202070  0.085217836  0.026630012
    -1.149695560 -3.629405010 11.623064896    -0.000004584  0.000027442  0.086043943
  length of vectors
     8.767343918 11.930527958 12.230699824     0.117298620  0.089282013  0.086043947

VASP's OUTCAR for AgCl, relaxed in r2SCAN+D3(BJ)
  FREE ENERGIE OF THE ION-ELECTRON SYSTEM (eV)
  ---------------------------------------------------
  free  energy   TOTEN  =       -26.89458445 eV
  energy  without entropy=      -26.89458445  energy(sigma->0) =      -26.89458445
 Edisp (eV)   -0.31720
  in kB      -4.82451    -4.82451    -4.82451     0.00000     0.00000    -0.00000
  external pressure =       -4.82 kB  Pullay stress =        0.00 kB
 VOLUME and BASIS-vectors are now :
 -----------------------------------------------------------------------------
  energy-cutoff  :      600.00
  volume of cell :       41.71
      direct lattice vectors                 reciprocal lattice vectors
     0.000000000  2.752519949  2.752519949    -0.181651726  0.181651726  0.181651726
     2.752519949 -0.000000000  2.752519949     0.181651726 -0.181651726  0.181651726
     2.752519949  2.752519949 -0.000000000     0.181651726  0.181651726 -0.181651726
  length of vectors
     3.892651043  3.892651043  3.892651043     0.314630019  0.314630019  0.314630019

VASP's OUTCAR for AgCl, relaxed in r2SCAN+D4
  FREE ENERGIE OF THE ION-ELECTRON SYSTEM (eV)
  ---------------------------------------------------
  free  energy   TOTEN  =       -26.83035095 eV
  energy  without entropy=      -26.83035095  energy(sigma->0) =      -26.83035095
  Edisp (eV):   -0.25111
  in kB      -4.78401    -4.78401    -4.78401     0.00000     0.00000     0.00000
  external pressure =       -4.78 kB  Pullay stress =        0.00 kB
 VOLUME and BASIS-vectors are now :
 -----------------------------------------------------------------------------
  energy-cutoff  :      600.00
  volume of cell :       41.98
      direct lattice vectors                 reciprocal lattice vectors
     0.000000000  2.758518658  2.758518658    -0.181256704  0.181256704  0.181256704
     2.758518658 -0.000000000  2.758518658     0.181256704 -0.181256704  0.181256704
     2.758518658  2.758518658 -0.000000000     0.181256704  0.181256704 -0.181256704
  length of vectors
     3.901134499  3.901134499  3.901134499     0.313945821  0.313945821  0.313945821

VASP's OUTCAR for AgCl, relaxed in r2SCAN+rVV10
  FREE ENERGIE OF THE ION-ELECTRON SYSTEM (eV)
  ---------------------------------------------------
  free  energy   TOTEN  =       -25.83058081 eV
  energy  without entropy=      -25.83058081  energy(sigma->0) =      -25.83058081
  in kB      -4.72508    -4.72508    -4.72508     0.00000     0.00000    -0.00000
  external pressure =       -4.73 kB  Pullay stress =        0.00 kB
 VOLUME and BASIS-vectors are now :
 -----------------------------------------------------------------------------
  energy-cutoff  :      600.00
  volume of cell :       41.66
      direct lattice vectors                 reciprocal lattice vectors
     0.000000000  2.751541960  2.751541960    -0.181716291  0.181716291  0.181716291
     2.751541960 -0.000000000  2.751541960     0.181716291 -0.181716291  0.181716291
     2.751541960  2.751541960 -0.000000000     0.181716291  0.181716291 -0.181716291
  length of vectors
     3.891267957  3.891267957  3.891267957     0.314741849  0.314741849  0.314741849

VASP's OUTCAR for HgCl, relaxed in r2SCAN+D3(BJ)
  FREE ENERGIE OF THE ION-ELECTRON SYSTEM (eV)
  ---------------------------------------------------
  free  energy   TOTEN  =      -113.95191027 eV
  energy  without entropy=     -113.95191027  energy(sigma->0) =     -113.95191027
 Edisp (eV)   -0.50689
  in kB      -0.51000    -0.51000    -0.53599     0.00000    -0.00000     0.00000
  external pressure =       -0.52 kB  Pullay stress =        0.00 kB
 VOLUME and BASIS-vectors are now :
 -----------------------------------------------------------------------------
  energy-cutoff  :      600.00
  volume of cell :      108.96
      direct lattice vectors                 reciprocal lattice vectors
     0.000000000 -4.451713219  0.000000000     0.000000000 -0.224632619  0.090936618
    -4.451713219  0.000000000  0.000000000    -0.224632619  0.000000000 -0.090936618
     2.225856610 -2.225856610 -5.498335094    -0.000000000  0.000000000 -0.181873237
  length of vectors
     4.451713219  4.451713219  6.335658143     0.242341251  0.242341251  0.181873237

VASP's OUTCAR for HgCl, relaxed in r2SCAN+D4
  FREE ENERGIE OF THE ION-ELECTRON SYSTEM (eV)
  ---------------------------------------------------
  free  energy   TOTEN  =      -113.84884269 eV
  energy  without entropy=     -113.84884269  energy(sigma->0) =     -113.84884269
  Edisp (eV):   -0.40018
  in kB      -0.36608    -0.36608    -0.41755     0.00000     0.00000     0.00000
  external pressure =       -0.38 kB  Pullay stress =        0.00 kB
 VOLUME and BASIS-vectors are now :
 -----------------------------------------------------------------------------
  energy-cutoff  :      600.00
  volume of cell :      109.86
      direct lattice vectors                 reciprocal lattice vectors
    -0.000000000 -4.469075833  0.000000000     0.000000000 -0.223759909  0.090896552
    -4.469075833 -0.000000000  0.000000000    -0.223759909  0.000000000 -0.090896552
     2.234537917 -2.234537917 -5.500758700    -0.000000000  0.000000000 -0.181793104
  length of vectors
     4.469075833  4.469075833  6.343868353     0.241517453  0.241517453  0.181793104

VASP's OUTCAR for HgCl, relaxed in r2SCAN+rVV10
  FREE ENERGIE OF THE ION-ELECTRON SYSTEM (eV)
  ---------------------------------------------------
  free  energy   TOTEN  =      -111.76535251 eV
  energy  without entropy=     -111.76535251  energy(sigma->0) =     -111.76535251
  in kB      -0.47448    -0.47448    -0.18504     0.00000    -0.00000     0.00000
  external pressure =       -0.38 kB  Pullay stress =        0.00 kB
 VOLUME and BASIS-vectors are now :
 -----------------------------------------------------------------------------
  energy-cutoff  :      600.00
  volume of cell :      107.46
      direct lattice vectors                 reciprocal lattice vectors
     0.000000000 -4.419666973  0.000000000     0.000000000 -0.226261392  0.090886989
    -4.419666973 -0.000000000 -0.000000000    -0.226261392 -0.000000000 -0.090886989
     2.209833487 -2.209833487 -5.501337504     0.000000000  0.000000000 -0.181773978
  length of vectors
     4.419666973  4.419666973  6.327040573     0.243833267  0.243833267  0.181773978

VASP's OUTCAR for NaCl, relaxed in r2SCAN+D3(BJ)
  FREE ENERGIE OF THE ION-ELECTRON SYSTEM (eV)
  ---------------------------------------------------
  free  energy   TOTEN  =       -14.00956316 eV
  energy  without entropy=      -14.00956316  energy(sigma->0) =      -14.00956316
 Edisp (eV)   -0.21570
  in kB       0.08258     0.08258     0.08258     0.00000    -0.00000     0.00000
  external pressure =        0.08 kB  Pullay stress =        0.00 kB
 VOLUME and BASIS-vectors are now :
 -----------------------------------------------------------------------------
  energy-cutoff  :      600.00
  volume of cell :       42.53
      direct lattice vectors                 reciprocal lattice vectors
    -0.000000000  2.770423705  2.770423705    -0.180477809  0.180477809  0.180477809
     2.770423705  0.000000000  2.770423705     0.180477809 -0.180477809  0.180477809
     2.770423705  2.770423705  0.000000000     0.180477809  0.180477809 -0.180477809
  length of vectors
     3.917970777  3.917970777  3.917970777     0.312596735  0.312596735  0.312596735

VASP's OUTCAR for NaCl, relaxed in r2SCAN+D4
  FREE ENERGIE OF THE ION-ELECTRON SYSTEM (eV)
  ---------------------------------------------------
  free  energy   TOTEN  =       -13.87803197 eV
  energy  without entropy=      -13.87803197  energy(sigma->0) =      -13.87803197
  Edisp (eV):   -0.08149
  in kB      -0.00058    -0.00058    -0.00058     0.00000     0.00000     0.00000
  external pressure =       -0.00 kB  Pullay stress =        0.00 kB
 VOLUME and BASIS-vectors are now :
 -----------------------------------------------------------------------------
  energy-cutoff  :      600.00
  volume of cell :       43.30
      direct lattice vectors                 reciprocal lattice vectors
     0.000000000  2.787207524  2.787207524    -0.179391020  0.179391020  0.179391020
     2.787207524  0.000000000  2.787207524     0.179391020 -0.179391020  0.179391020
     2.787207524  2.787207524  0.000000000     0.179391020  0.179391020 -0.179391020
  length of vectors
     3.941706681  3.941706681  3.941706681     0.310714361  0.310714361  0.310714361

VASP's OUTCAR for NaCl, relaxed in r2SCAN+rVV10
  FREE ENERGIE OF THE ION-ELECTRON SYSTEM (eV)
  ---------------------------------------------------
  free  energy   TOTEN  =       -13.31332462 eV
  energy  without entropy=      -13.31332462  energy(sigma->0) =      -13.31332462
  in kB       0.11881     0.11881     0.11881    -0.00000    -0.00000     0.00000
  external pressure =        0.12 kB  Pullay stress =        0.00 kB
 VOLUME and BASIS-vectors are now :
 -----------------------------------------------------------------------------
  energy-cutoff  :      600.00
  volume of cell :       42.78
      direct lattice vectors                 reciprocal lattice vectors
     0.000000000  2.775800525  2.775800525    -0.180128217  0.180128217  0.180128217
     2.775800525 -0.000000000  2.775800525     0.180128217 -0.180128217  0.180128217
     2.775800525  2.775800525 -0.000000000     0.180128217  0.180128217 -0.180128217
  length of vectors
     3.925574748  3.925574748  3.925574748     0.311991224  0.311991224  0.311991224

VASP's OUTCAR for KCaCl3, relaxed in r2SCAN+D3(BJ)
  FREE ENERGIE OF THE ION-ELECTRON SYSTEM (eV)
  ---------------------------------------------------
  free  energy   TOTEN  =      -103.81103548 eV
  energy  without entropy=     -103.81103548  energy(sigma->0) =     -103.81103548
 Edisp (eV)   -1.06604
  in kB      -0.23886    -0.26849    -0.24122     0.00000     0.00000     0.00000
  external pressure =       -0.25 kB  Pullay stress =        0.00 kB
 VOLUME and BASIS-vectors are now :
 -----------------------------------------------------------------------------
  energy-cutoff  :      600.00
  volume of cell :      268.87
      direct lattice vectors                 reciprocal lattice vectors
    -4.024851607 -0.000000000  0.000000000    -0.248456365 -0.075554492 -0.000000000
    -2.012425804  6.617740175  0.000000000     0.000000000  0.151108985  0.000000000
     0.000000000  0.000000000-10.094493998    -0.000000000  0.000000000 -0.099063906
  length of vectors
     4.024851607  6.916960506 10.094493998     0.259690290  0.151108985  0.099063906

VASP's OUTCAR for KCaCl3, relaxed in r2SCAN+D4
  FREE ENERGIE OF THE ION-ELECTRON SYSTEM (eV)
  ---------------------------------------------------
  free  energy   TOTEN  =      -103.38962643 eV
  energy  without entropy=     -103.38962643  energy(sigma->0) =     -103.38962643
  Edisp (eV):   -0.63543
  in kB      -0.34319    -0.33139    -0.29391     0.00000    -0.00000     0.00000
  external pressure =       -0.32 kB  Pullay stress =        0.00 kB
 VOLUME and BASIS-vectors are now :
 -----------------------------------------------------------------------------
  energy-cutoff  :      600.00
  volume of cell :      271.78
      direct lattice vectors                 reciprocal lattice vectors
    -4.037128711 -0.000000000  0.000000000    -0.247700797 -0.075104917 -0.000000000
    -2.018564356  6.657353713  0.000000000     0.000000000  0.150209835  0.000000000
     0.000000000  0.000000000-10.112252148    -0.000000000  0.000000000 -0.098889939
  length of vectors
     4.037128711  6.956648656 10.112252148     0.258836693  0.150209835  0.098889939

VASP's OUTCAR for KCaCl3, relaxed in r2SCAN+rVV10
  FREE ENERGIE OF THE ION-ELECTRON SYSTEM (eV)
  ---------------------------------------------------
  free  energy   TOTEN  =      -100.33261652 eV
  energy  without entropy=     -100.33261652  energy(sigma->0) =     -100.33261652
  in kB      -0.40104    -0.40905    -0.17398     0.00000     0.00000     0.00000
  external pressure =       -0.33 kB  Pullay stress =        0.00 kB
 VOLUME and BASIS-vectors are now :
 -----------------------------------------------------------------------------
  energy-cutoff  :      600.00
  volume of cell :      268.32
      direct lattice vectors                 reciprocal lattice vectors
    -4.024587969  0.000000000 -0.000000000    -0.248472641 -0.075685530 -0.000000000
    -2.012293984  6.606282608 -0.000000000     0.000000000  0.151371060  0.000000000
     0.000000000  0.000000000-10.092082011     0.000000000  0.000000000 -0.099087582
  length of vectors
     4.024587969  6.905960974 10.092082011     0.259744014  0.151371060  0.099087582

VASP's OUTCAR for CaCl2, relaxed in r2SCAN+D3(BJ)
  FREE ENERGIE OF THE ION-ELECTRON SYSTEM (eV)
  ---------------------------------------------------
  free  energy   TOTEN  =      -260.62844514 eV
  energy  without entropy=     -260.62844514  energy(sigma->0) =     -260.62844514
 Edisp (eV)   -2.79540
  in kB      -0.98778    -0.39258    -0.38480     0.00000     0.00000     0.00000
  external pressure =       -0.59 kB  Pullay stress =        0.00 kB
 VOLUME and BASIS-vectors are now :
 -----------------------------------------------------------------------------
  energy-cutoff  :      600.00
  volume of cell :      587.97
      direct lattice vectors                 reciprocal lattice vectors
    -6.626508511  0.000000000  0.000000000    -0.150909034 -0.000000000 -0.000000000
     0.000000000  0.000000000 -6.861907906    -0.000000000 -0.000000000 -0.145732064
     0.000000000-12.930833452  0.000000000    -0.000000000 -0.077334536 -0.000000000
  length of vectors
     6.626508511  6.861907906 12.930833452     0.150909034  0.145732064  0.077334536

VASP's OUTCAR for CaCl2, relaxed in r2SCAN+D4
  FREE ENERGIE OF THE ION-ELECTRON SYSTEM (eV)
  ---------------------------------------------------
  free  energy   TOTEN  =      -259.86466710 eV
  energy  without entropy=     -259.86466710  energy(sigma->0) =     -259.86466710
  Edisp (eV):   -2.01492
  in kB      -1.07880    -0.50766    -0.49200     0.00000     0.00000     0.00000
  external pressure =       -0.69 kB  Pullay stress =        0.00 kB
 VOLUME and BASIS-vectors are now :
 -----------------------------------------------------------------------------
  energy-cutoff  :      600.00
  volume of cell :      592.20
      direct lattice vectors                 reciprocal lattice vectors
    -6.642900455  0.000000000  0.000000000    -0.150536653 -0.000000000 -0.000000000
     0.000000000  0.000000000 -6.870167350    -0.000000000 -0.000000000 -0.145556862
     0.000000000-12.976105235  0.000000000    -0.000000000 -0.077064726 -0.000000000
  length of vectors
     6.642900455  6.870167350 12.976105235     0.150536653  0.145556862  0.077064726

VASP's OUTCAR for CaCl2, relaxed in r2SCAN+rVV10
  FREE ENERGIE OF THE ION-ELECTRON SYSTEM (eV)
  ---------------------------------------------------
  free  energy   TOTEN  =      -252.37425075 eV
  energy  without entropy=     -252.37425075  energy(sigma->0) =     -252.37425075
  in kB      -1.67104    -1.13175    -0.44792     0.00000     0.00000     0.00000
  external pressure =       -1.08 kB  Pullay stress =        0.00 kB
 VOLUME and BASIS-vectors are now :
 -----------------------------------------------------------------------------
  energy-cutoff  :      600.00
  volume of cell :      587.24
      direct lattice vectors                 reciprocal lattice vectors
    -6.624363510  0.000000000  0.000000000    -0.150957899 -0.000000000 -0.000000000
     0.000000000  0.000000000 -6.865590648    -0.000000000 -0.000000000 -0.145653892
     0.000000000-12.911922711  0.000000000    -0.000000000 -0.077447799 -0.000000000
  length of vectors
     6.624363510  6.865590648 12.911922711     0.150957899  0.145653892  0.077447799

VASP's OUTCAR for HgCl2 gas, relaxed in r2SCAN+D3(BJ)
  FREE ENERGIE OF THE ION-ELECTRON SYSTEM (eV)
  ---------------------------------------------------
  free  energy   TOTEN  =       -63.15423585 eV
  energy  without entropy=      -63.15423585  energy(sigma->0) =      -63.15423585
 Edisp (eV)   -0.02105
  in kB      -0.01649    -0.01569    -0.01438    -0.00028     0.00729    -0.00033
  external pressure =       -0.02 kB  Pullay stress =        0.00 kB
 VOLUME and BASIS-vectors are now :
 -----------------------------------------------------------------------------
  energy-cutoff  :      600.00
  volume of cell :     2362.76
      direct lattice vectors                 reciprocal lattice vectors
    11.066680000  0.000000000  0.000000000     0.090361337 -0.000000000 -0.000000000
     0.000000000 14.559850000 -0.000000000     0.000000000  0.068682026  0.000000000
     0.000000000 -0.000000000 14.663740000     0.000000000  0.000000000  0.068195426
  length of vectors
    11.066680000 14.559850000 14.663740000     0.090361337  0.068682026  0.068195426

VASP's OUTCAR for HgCl2 gas, relaxed in r2SCAN+D4
  FREE ENERGIE OF THE ION-ELECTRON SYSTEM (eV)
  ---------------------------------------------------
  free  energy   TOTEN  =       -63.15062066 eV
  energy  without entropy=      -63.15062066  energy(sigma->0) =      -63.15062066
  Edisp (eV):   -0.01743
  in kB      -0.01619    -0.01560    -0.01430    -0.00029     0.00746    -0.00034
  external pressure =       -0.02 kB  Pullay stress =        0.00 kB
 VOLUME and BASIS-vectors are now :
 -----------------------------------------------------------------------------
  energy-cutoff  :      600.00
  volume of cell :     2362.76
      direct lattice vectors                 reciprocal lattice vectors
    11.066680000  0.000000000  0.000000000     0.090361337 -0.000000000 -0.000000000
     0.000000000 14.559850000 -0.000000000     0.000000000  0.068682026  0.000000000
     0.000000000 -0.000000000 14.663740000     0.000000000  0.000000000  0.068195426
  length of vectors
    11.066680000 14.559850000 14.663740000     0.090361337  0.068682026  0.068195426

VASP's OUTCAR for HgCl2 gas, relaxed in r2SCAN+rVV10
  FREE ENERGIE OF THE ION-ELECTRON SYSTEM (eV)
  ---------------------------------------------------
  free  energy   TOTEN  =       -61.69752015 eV
  energy  without entropy=      -61.69752015  energy(sigma->0) =      -61.69752015
  in kB      -0.01601    -0.02055    -0.02053    -0.00014     0.00166    -0.00023
  external pressure =       -0.02 kB  Pullay stress =        0.00 kB
 VOLUME and BASIS-vectors are now :
 -----------------------------------------------------------------------------
  energy-cutoff  :      600.00
  volume of cell :     2362.76
      direct lattice vectors                 reciprocal lattice vectors
    11.066680000 -0.000000000 -0.000000000     0.090361337 -0.000000000 -0.000000000
     0.000000000 14.559850000 -0.000000000     0.000000000  0.068682026  0.000000000
     0.000000000 -0.000000000 14.663740000     0.000000000  0.000000000  0.068195426
  length of vectors
    11.066680000 14.559850000 14.663740000     0.090361337  0.068682026  0.068195426

VASP's OUTCAR for Hg gas, relaxed in r2SCAN+D3(BJ)
  FREE ENERGIE OF THE ION-ELECTRON SYSTEM (eV)
  ---------------------------------------------------
  free  energy   TOTEN  =       -48.82505661 eV
  energy  without entropy=      -48.82505661  energy(sigma->0) =      -48.82505661
 Edisp (eV)   -0.00050
  in kB      -0.02302    -0.02261    -0.02201     0.00000     0.00000     0.00000
  external pressure =       -0.02 kB  Pullay stress =        0.00 kB
 VOLUME and BASIS-vectors are now :
 -----------------------------------------------------------------------------
  energy-cutoff  :      600.00
  volume of cell :     1441.88
      direct lattice vectors                 reciprocal lattice vectors
    11.000000000  0.000000000  0.000000000     0.090909091  0.000000000  0.000000000
     0.000000000 11.300000000  0.000000000     0.000000000  0.088495575  0.000000000
     0.000000000  0.000000000 11.600000000     0.000000000  0.000000000  0.086206897
  length of vectors
    11.000000000 11.300000000 11.600000000     0.090909091  0.088495575  0.086206897

VASP's OUTCAR for Hg gas, relaxed in r2SCAN+D4
  FREE ENERGIE OF THE ION-ELECTRON SYSTEM (eV)
  ---------------------------------------------------
  free  energy   TOTEN  =       -48.82503359 eV
  energy  without entropy=      -48.82503359  energy(sigma->0) =      -48.82503359
  Edisp (eV):   -0.00047
  in kB      -0.02064    -0.02024    -0.01989    -0.00000     0.00000     0.00000
  external pressure =       -0.02 kB  Pullay stress =        0.00 kB
 VOLUME and BASIS-vectors are now :
 -----------------------------------------------------------------------------
  energy-cutoff  :      600.00
  volume of cell :     1441.88
      direct lattice vectors                 reciprocal lattice vectors
    11.000000000  0.000000000  0.000000000     0.090909091  0.000000000  0.000000000
     0.000000000 11.300000000  0.000000000     0.000000000  0.088495575  0.000000000
     0.000000000  0.000000000 11.600000000     0.000000000  0.000000000  0.086206897
  length of vectors
    11.000000000 11.300000000 11.600000000     0.090909091  0.088495575  0.086206897

VASP's OUTCAR for Hg gas, relaxed in r2SCAN+rVV10
  FREE ENERGIE OF THE ION-ELECTRON SYSTEM (eV)
  ---------------------------------------------------
  free  energy   TOTEN  =       -47.96823013 eV
  energy  without entropy=      -47.96823013  energy(sigma->0) =      -47.96823013
  in kB      -0.02057    -0.02028    -0.02019     0.00000     0.00000     0.00000
  external pressure =       -0.02 kB  Pullay stress =        0.00 kB
 VOLUME and BASIS-vectors are now :
 -----------------------------------------------------------------------------
  energy-cutoff  :      600.00
  volume of cell :     1441.88
      direct lattice vectors                 reciprocal lattice vectors
    11.000000000  0.000000000  0.000000000     0.090909091  0.000000000  0.000000000
     0.000000000 11.300000000  0.000000000     0.000000000  0.088495575  0.000000000
     0.000000000  0.000000000 11.600000000     0.000000000  0.000000000  0.086206897
  length of vectors
    11.000000000 11.300000000 11.600000000     0.090909091  0.088495575  0.086206897
